# A search for the first reaction for S1: Ta4Se3O19

Its self-consistent runs, the preliminary ones and those for corrections included. Energies and band edges depend on the cutoff and k-points, and different programs and functionals share no zero
| Program | Functional | Cutoff (eV) | Cell | Å³/atom | k-points | Energy (eV) | Pressure (GPa) | Largest force (eV/Å) |
| --- | --- | --- | --- | --- | --- | --- | --- | --- |
| VASP | r2scan+rvv10 (spin) | 500 | O8 | 12.975 | 12 | −45.84282 |  | 0.6843 |
| VASP | r2scan+rvv10 (spin) | 600 | O8 | 16.454 | 12 | −46.56325 | 0.070 | 0.0352 |
| VASP | r2scan+rvv10 (spin) | 600 | O8 | 16.393 | 9 | −46.56359 | 0.007 | 0.0042 |
| VASP | r2scan+rvv10 | 500 | O8 | 16.393 | 9 | −40.87265 |  | 0.2181 |
| VASP | r2scan+rvv10 (spin) | 500 | O8 | 16.393 | 9 | −46.54343 |  | 0.1065 |
| VASP | r2scan+rvv10 (spin) | 500 | O8 | 16.393 | 9 | −46.54144 |  | 0.0978 |
| VASP | r2scan+rvv10 (spin) | 500 | O16 | 16.393 | 9 | −93.06972 |  | 0.0945 |
| VASP | r2scan+rvv10 (spin) | 500 | O16 | 16.393 | 10 | −93.08538 |  | 0.0902 |
| VASP | r2scan+rvv10 (spin) | 600 | O8 | 16.393 | 26 | −46.56325 | −0.108 | 0.0045 |
| VASP | r2scan+rvv10 (spin) | 500 | O8 | 12.975 | 24 | −45.84319 |  | 0.6848 |
| VASP | r2scan+rvv10 (spin) | 500 | O8 | 12.975 | 24 | −46.15198 |  | 0.6853 |
| VASP | r2scan+rvv10 (spin) | 500 | O16 | 12.975 | 22 | −92.15458 |  | 0.7489 |
| VASP | r2scan+rvv10 (spin) | 500 | Ta4O10 | 11.979 | 13 | −304.36861 |  | 0.1616 |
| VASP | r2scan+rvv10 | 600 | Ta4O10 | 11.812 | 12 | −304.39699 | 0.010 | 0.0257 |
| VASP | r2scan+rvv10 | 600 | Ta4O10 | 11.812 | 37 | −304.39515 | 0.002 | 0.0280 |
| VASP | r2scan+rvv10 (spin) | 500 | Ta8Se8O36 | 14.596 | 5 | −834.00848 |  | 0.1244 |
| VASP | r2scan+rvv10 | 600 | Ta8Se8O36 | 14.238 | 4 | −834.15866 | 0.045 | 0.0191 |
| VASP | r2scan+rvv10 | 600 | Ta8Se8O36 | 14.238 | 14 | −834.16024 | 0.007 | 0.0189 |
| VASP | r2scan+rvv10 | 600 | O1H2 | 650.000 | 1 | −15.06425 | −0.002 | 0.0013 |
| VASP | r2scan+rvv10 | 600 | O1H2 | 650.000 | 1 | −15.06426 | −0.002 | 0.0012 |
| VASP | r2scan+rvv10 (spin) | 500 | H24O12 | 7.553 | 6 | −189.25167 |  | 0.1471 |
| VASP | r2scan+rvv10 | 600 | H24O12 | 7.623 | 6 | −189.36414 | 0.038 | 0.0126 |
| VASP | r2scan+rvv10 | 600 | H24O12 | 7.623 | 16 | −189.36346 | −0.243 | 0.0133 |
| VASP | r2scan+rvv10 (spin) | 500 | H24O12 | 7.799 | 6 | −189.14530 |  | 0.1302 |
| VASP | r2scan+rvv10 | 600 | H24O12 | 7.701 | 6 | −189.29031 | 0.011 | 0.0062 |
| VASP | r2scan+rvv10 | 600 | H24O12 | 7.701 | 18 | −189.29003 | −0.193 | 0.0065 |
| VASP | r2scan+rvv10 (spin) | 500 | H8O4 | 6.227 | 12 | −63.04217 |  | 0.1829 |
| VASP | r2scan+rvv10 | 600 | H8O4 | 6.064 | 12 | −63.09340 | 0.126 | 0.0226 |
| VASP | r2scan+rvv10 | 600 | H8O4 | 6.064 | 40 | −63.09294 | −0.169 | 0.0225 |
| VASP | r2scan+rvv10 (spin) | 500 | H36Se2O24 | 9.368 | 4 | −351.91624 |  | 0.1563 |
| VASP | r2scan+rvv10 | 600 | H36Se2O24 | 9.160 | 4 | −352.07758 | −0.007 | 0.0174 |
| VASP | r2scan+rvv10 | 600 | H36Se2O24 | 9.160 | 14 | −352.07709 | −0.150 | 0.0172 |
| VASP | r2scan+rvv10 (spin) | 500 | H30Se2O21 | 9.013 | 7 | −304.65739 |  | 0.1664 |
| VASP | r2scan+rvv10 | 600 | H30Se2O21 | 8.566 | 5 | −304.87121 | −0.036 | 0.0366 |
| VASP | r2scan+rvv10 | 600 | H30Se2O21 | 8.566 | 24 | −304.87227 | −0.182 | 0.0366 |
| VASP | r2scan+rvv10 (spin) | 500 | H40Se4O32 | 9.221 | 6 | −451.45292 |  | 0.2336 |
| VASP | r2scan+rvv10 | 600 | H40Se4O32 | 8.758 | 4 | −451.67581 | −0.069 | 0.0269 |
| VASP | r2scan+rvv10 | 600 | H40Se4O32 | 8.758 | 12 | −451.67879 | −0.216 | 0.0268 |
| VASP | r2scan+rvv10 (spin) | 500 | H32Se8O40 | 9.971 | 5 | −523.78213 |  | 0.1283 |
| VASP | r2scan+rvv10 | 600 | H32Se8O40 | 9.628 | 4 | −523.96076 | −0.098 | 0.0257 |
| VASP | r2scan+rvv10 | 600 | H32Se8O40 | 9.628 | 12 | −523.96470 | −0.212 | 0.0252 |
